# Phonons of YH3 in DFT: Y2Ti3Pb3H30

Calculated with VASP (r²SCAN+rVV10) and phonopy.

## The displacements

| Run | Atom | Displacement (Å) | Energy above the undisplaced cell (meV) | Restoring force over displacement (eV/Å²) | Electronic steps |
| --- | --- | --- | --- | --- | --- |
| 1 | H 1 | −0.0069 0.0120 0.0145 | 0.49 | 3.807 | 9 |
| 2 | H 1 | −0.0069 −0.0120 0.0145 | 0.64 | 4.162 | 9 |
| 3 | H 10 | −0.0069 0.0120 0.0145 | 0.67 | 4.466 | 9 |
| 4 | H 10 | −0.0069 −0.0120 0.0145 | 0.28 | 2.915 | 9 |
| 5 | H 19 | −0.0069 0.0120 0.0145 | 0.95 | 3.242 | 9 |
| 6 | H 19 | −0.0069 −0.0120 0.0145 | 1.15 | 4.818 | 9 |
| 7 | H 28 | −0.0069 0.0120 0.0145 | 1.02 | 3.948 | 9 |
| 8 | H 28 | −0.0069 −0.0120 0.0145 | 1.04 | 3.478 | 9 |
| 9 | H 37 | −0.0069 0.0120 0.0145 | 0.79 | 4.007 | 9 |
| 10 | H 40 | −0.0069 0.0120 0.0145 | 0.74 | 3.925 | 9 |
| 11 | H 43 | −0.0069 0.0120 0.0145 | 0.93 | 3.813 | 9 |
| 12 | H 49 | −0.0069 0.0120 0.0145 | 0.88 | 3.728 | 9 |
| 13 | Y 55 | −0.0069 0.0120 0.0145 | 2.26 | 11.181 | 9 |
| 14 | Y 55 | −0.0069 −0.0120 0.0145 | 2.36 | 11.975 | 9 |
| 15 | Y 64 | −0.0069 0.0120 0.0145 | 2.28 | 11.582 | 9 |
| 16 | Y 64 | −0.0069 −0.0120 0.0145 | 2.16 | 11.259 | 9 |
| 17 | H 1 | 0.0069 −0.0120 −0.0145 | 1.08 | 3.789 | 9 |
| 18 | H 1 | 0.0069 0.0120 −0.0145 | 1.04 | 4.187 | 9 |
| 19 | H 10 | 0.0069 −0.0120 −0.0145 | 1.15 | 4.383 | 9 |
| 20 | H 10 | 0.0069 0.0120 −0.0145 | 0.90 | 2.931 | 9 |
| 21 | H 19 | 0.0069 −0.0120 −0.0145 | 0.40 | 3.277 | 9 |
| 22 | H 19 | 0.0069 0.0120 −0.0145 | 0.81 | 4.912 | 9 |
| 23 | H 28 | 0.0069 −0.0120 −0.0145 | 0.61 | 3.939 | 9 |
| 24 | H 28 | 0.0069 0.0120 −0.0145 | 0.37 | 3.491 | 9 |
| 25 | H 37 | 0.0069 −0.0120 −0.0145 | 0.84 | 4.004 | 9 |
| 26 | H 40 | 0.0069 −0.0120 −0.0145 | 0.89 | 4.085 | 9 |
| 27 | H 43 | 0.0069 −0.0120 −0.0145 | 0.63 | 3.670 | 9 |
| 28 | H 49 | 0.0069 −0.0120 −0.0145 | 0.67 | 3.757 | 9 |
| 29 | Y 55 | 0.0069 −0.0120 −0.0145 | 2.29 | 11.296 | 9 |
| 30 | Y 55 | 0.0069 0.0120 −0.0145 | 2.44 | 11.928 | 9 |
| 31 | Y 64 | 0.0069 −0.0120 −0.0145 | 2.43 | 11.674 | 9 |
| 32 | Y 64 | 0.0069 0.0120 −0.0145 | 2.32 | 11.063 | 9 |

## The run that the report quotes

```
DAV:   3    -0.598752055873E+03    0.45628E-01   -0.17750E-01  2736   0.784E-01    0.188E+00
DAV:   4    -0.598753012124E+03   -0.95625E-03   -0.76051E-03  2816   0.196E-01    0.174E+00
DAV:   5    -0.598754786946E+03   -0.17748E-02   -0.39098E-03  2944   0.151E-01    0.848E-01
DAV:   6    -0.598753666302E+03    0.11206E-02   -0.20825E-03  2728   0.933E-02    0.509E-01
DAV:   7    -0.598753603375E+03    0.62927E-04   -0.36987E-04  3080   0.388E-02    0.186E-01
DAV:   8    -0.598753587185E+03    0.16190E-04   -0.32524E-05  3160   0.123E-02    0.251E-02
DAV:   9    -0.598753586730E+03    0.45453E-06   -0.33501E-06  2248   0.397E-03
   1 F= -.59875359E+03 E0= -.59875335E+03  d E =-.479306E-03
```

```
  FREE ENERGIE OF THE ION-ELECTRON SYSTEM (eV)
  ---------------------------------------------------
  free  energy   TOTEN  =      -598.75358673 eV

  energy  without entropy=     -598.75310742  energy(sigma->0) =     -598.75334708
 POSITION                                       TOTAL-FORCE (eV/Angst)
 -----------------------------------------------------------------------------------
     -8.52313     -3.82661      3.89663         0.005313      0.009203      0.028429
     -5.36621      1.64133     10.49688         0.002584      0.004475      0.018547
     -5.36621      1.64133      3.89663         0.004062      0.007036      0.014989
     -8.20909     -0.00000     10.49688        -0.006235     -0.000359      0.018280
     -8.20909      0.00000      3.89663        -0.006800     -0.015195      0.033075
     -1.89525     -0.00000      3.89663        -0.003338      0.001150      0.017531
     -5.36621     -1.64133     10.49688         0.002807     -0.005579      0.018280
     -5.36621     -1.64133      3.89663        -0.009760     -0.013486      0.033075
     -8.52313      3.82661      3.89663         0.002665     -0.002316      0.017531
     -7.26146     -1.64133      0.59650        -0.002019     -0.003497      0.015799
     -4.10454      3.82661      7.19676        -0.001481     -0.002564      0.017815
     -7.26146     -1.64133      7.19676        -0.004083     -0.007072      0.036843
    -10.73242      0.00000      7.19676         0.003222     -0.000915      0.018801
     -4.41859     -0.00000      7.19676         0.003679     -0.001083      0.019012
     -4.41859      0.00000      0.59650         0.003030      0.004174      0.015808
     -4.10454     -3.82661      7.19676        -0.002404      0.002333      0.018801
     -7.26146      1.64133      7.19676        -0.002777      0.002645      0.019012
     -7.26146      1.64133      0.59650         0.002099      0.004711      0.015808
     -5.18560      1.95416     -0.59664        -0.015520     -0.026882      0.004664
     -8.34252     -3.51378     -0.59664        -0.003569     -0.006181     -0.016723
     -5.18560      1.95416      6.00361        -0.001685     -0.002918     -0.016414
     -2.25647      0.00000     -0.59664         0.004281      0.000062     -0.017152
     -8.57031     -0.00000      6.00361        -0.000664     -0.003488     -0.007324
     -8.57031      0.00000     -0.59664         0.006864      0.002112     -0.018246
     -8.34252      3.51378     -0.59664        -0.002087      0.003738     -0.017152
     -5.18560     -1.95416      6.00361        -0.002689     -0.002319     -0.007324
     -5.18560     -1.95416     -0.59664        -0.001603      0.007001     -0.018246
     -7.44207     -1.95416      2.70348         0.001227      0.002125     -0.001255
     -7.44207     -1.95416     -3.89677         0.003603      0.006241     -0.017562
     -4.28515      3.51378      2.70348         0.003400      0.005888     -0.019435
     -4.05737      0.00000     -3.89677        -0.006473      0.000889     -0.015869
    -10.37120      0.00000      2.70348        -0.009502     -0.001295     -0.017659
     -4.05737      0.00000      2.70348        -0.005347      0.002422     -0.019086
     -7.44207      1.95416     -3.89677         0.004007     -0.005162     -0.015869
     -4.28515     -3.51378      2.70348         0.003629     -0.008876     -0.017659
     -7.44207      1.95416      2.70348         0.004771     -0.003419     -0.019086
     -6.31384     -0.00000     -1.20944         0.001466      0.002539      0.002271
     -6.31384     -0.00000     11.99106        -0.000561     -0.000971      0.001568
     -6.31384      0.00000      5.39081        -0.014355     -0.024864      0.004846
     -6.31384      0.00000     -4.50957        -0.000169     -0.000293      0.005340
     -6.31384      0.00000      8.69093        -0.001034     -0.001790      0.003880
     -6.31384      0.00000      2.09068         0.002588      0.004483      0.000603
     -9.47076     -1.82265      4.65213        -0.012963     -0.008961     -0.002411
     -3.15692     -1.82265      4.65213         0.001274     -0.000633     -0.007462
     -6.31384      3.64530      4.65213        -0.000342      0.003200     -0.009634
     -6.31383     -3.64530      4.65213        -0.001279     -0.015707     -0.002411
     -9.47075      1.82265      4.65213        -0.001185      0.000787     -0.007462
     -3.15692      1.82265      4.65213         0.002942      0.001304     -0.009634
     -6.31383     -3.64530      1.35201         0.000375     -0.002388     -0.006776
     -9.47075      1.82265      1.35201        -0.000080      0.001594     -0.006842
     -3.15692      1.82265      1.35201        -0.001661      0.002192     -0.009516
     -9.47076     -1.82265      1.35201        -0.002255     -0.000869     -0.006776
     -3.15692     -1.82265      1.35201         0.001420      0.000728     -0.006842
     -6.31384      3.64530      1.35201         0.002729     -0.000342     -0.009516
     -7.36017     -1.81230      4.96821         0.090795      0.157262     -0.153335
     -7.35326     -1.80033     -1.64649        -0.002964     -0.005134      0.002393
     -4.19634      3.66762      4.95376        -0.002829     -0.004899      0.002542
     -4.23500      0.00000     -1.64649         0.009408     -0.029205     -0.000617
    -10.54884      0.00000      4.95376         0.011031      0.005944     -0.002211
     -4.23500      0.00000      4.95376        -0.019031     -0.012228     -0.001281
     -7.35326      1.80033     -1.64649        -0.029996     -0.006454     -0.000617
     -4.19634     -3.66762      4.95376        -0.000367      0.012525     -0.002211
     -7.35326      1.80033      4.95376        -0.001075     -0.022596     -0.001281
     -8.43134     -3.66762      1.65363         0.006267      0.010855      0.001369
     -5.27442      1.80033      8.25388         0.000267      0.000463      0.003523
     -5.27442      1.80033      1.65363        -0.009165     -0.015874      0.028148
     -8.39267     -0.00000      8.25388        -0.004539      0.012302      0.007679
     -8.39267     -0.00000      1.65363         0.005202     -0.012315      0.021162
     -2.07884     -0.00000      1.65363        -0.000260     -0.003062      0.006314
     -5.27442     -1.80033      8.25388         0.012923      0.002220      0.007679
     -5.27442     -1.80033      1.65363        -0.013266     -0.001653      0.021162
     -8.43134      3.66762      1.65363        -0.002521     -0.001756      0.006314
 -----------------------------------------------------------------------------------
    total drift:                               -0.000113     -0.000195     -0.001021
```

## Frequencies at the wave vectors that the supercell holds, in THz

(−0.333, −0.333, 0.333): 3.49 3.49 3.70 3.70 3.72 3.79 3.92 3.92 3.95 4.71 4.71 4.71 6.05 6.05 6.21 6.36 6.36 6.44 14.01 14.01 14.66 14.66 15.63 17.99 19.62 19.67 19.67 20.76 20.76 20.96 23.34 23.68 23.68 23.98 23.98 24.62 27.53 27.53 28.18 28.36 28.36 29.30 29.98 30.22 30.29 30.29 30.88 30.88 33.45 33.90 33.90 34.52 34.52 35.03 36.25 36.55 36.55 37.17 37.17 37.45 39.01 39.09 39.16 39.16 39.25 39.25 41.35 41.35 41.42 41.69 41.69 41.75

Further known sources of error: the size of the finite steps or strains.
